# Inelastic neutron scattering: Hg2Ge3Ru3Pb4F44, polymorph S105

The nominal charges in Hg2Ge3Ru3Pb4F44 are Hg +2, Ge +4, Ru +4, Pb +4 and F -1.

Inelastic neutron scattering of polymorph S105: peaks of a powder's coherent one-phonon spectrum at 20 K, from the learned potential's phonons, averaged over Q from 2 to 10 1/Å
A peak is a bin, 1.23 meV wide, that stands over three combined standard errors above the dip between it and any higher one. The search starts after the first bin that lies wholly above 0.1 THz, and at most the ten highest are listed.
| Energy (meV) | THz | S (fm² per meV and atom) | Standard error of S over ten batches of directions |
| --- | --- | --- | --- |
| 3.1 | 0.74 | 0.3779 | ±0.0039 |
| 15.4 | 3.72 | 0.1137 | ±0.0017 |
| 19.1 | 4.61 | 0.0910 | ±0.0011 |
| 25.2 | 6.10 | 0.0697 | ±0.0006 |
| 28.9 | 6.99 | 0.0646 | ±0.0006 |
| 32.6 | 7.88 | 0.0515 | ±0.0006 |
| 36.3 | 8.77 | 0.0459 | ±0.0005 |
| 40.0 | 9.67 | 0.0240 | ±0.0003 |
| 42.4 | 10.26 | 0.0373 | ±0.0004 |
| 60.9 | 14.72 | 0.0222 | ±0.0003 |

Limits and warnings
The bars cover the sampling alone. Incoherent scattering, absorption, scattering by several phonons and the modes' widths are left out, as is which Q and E an instrument can reach.
In S105 51% of the rms force at 600 K isn't harmonic, so its values at that temperature and above are rough.
For Hg in S105 44% of the rms force isn't harmonic at 300 K, so that element's motion is rough from there.
No separate long-range electric term is added to the phonons, so the splitting of longitudinal from transverse optical modes is missing at Γ and rough near it.
Neutrons are strongly absorbed by natural Hg, and that absorption is left out.
The potential has no spins, and magnetic scattering is left out.

Wall time and hardware
The phonons, the pair distributions and the neutron spectra together, in the learned potential, for S105 (56 atoms in the cell): 122 s on one H100 and 20 CPU cores, both shared with up to five other calculations.
